# A pull to the peak of the stress for F1-1: MnVFeCl8

Its self-consistent runs, the preliminary ones and those for corrections included. Energies and band edges depend on the program, functional, cutoff and k-points. A gap that is reported also takes in k-points off these meshes
| Program | Functional | Cutoff (eV) | Cell | Å³/atom | k-points | Energy (eV) | Band edges on its mesh (eV) | Pressure (GPa) | Largest force (eV/Å) |
| --- | --- | --- | --- | --- | --- | --- | --- | --- | --- |
| Our DFT code | r2scan+rvv10 (spin) | 500 | Mn2Fe2V2Cl16 | 22.874 | 10 | −39966.34736 | 4.0908 4.6694 | −0.414 | 0.2549 |
| Our DFT code | r2scan+rvv10 (spin) | 500 | Mn2Fe2V2Cl16 | 22.666 | 12 | −39966.39716 | 4.2511 4.7666 | −0.002 | 0.0011 |
| Our DFT code | r2scan+rvv10 (spin) | 500 | Mn2Fe2V2Cl16 | 22.666 | 35 | −39966.39714 | 4.2590 4.7666 | −0.002 | 0.0011 |
| Our DFT code | r2scan+rvv10 (spin) | 500 | Mn2Fe2V2Cl16 | 22.666 | 24 | −39966.39716 | 4.2590 4.7666 | −0.002 | 0.0011 |
| Our DFT code | r2scan+rvv10 (spin) | 500 | Mn2Fe2V2Cl16 | 22.764 | 20 | −39966.39349 | 4.2034 4.7140 | −0.095 | 0.0015 |
| Our DFT code | r2scan+rvv10 (spin) | 500 | Mn2Fe2V2Cl16 | 23.025 | 20 | −39966.38781 | 4.0653 4.5878 | −0.283 | 0.0015 |
| Our DFT code | r2scan+rvv10 (spin) | 500 | Mn2Fe2V2Cl16 | 22.955 | 20 | −39966.38561 | 4.0943 4.6264 | −0.323 | 0.0007 |
| Our DFT code | r2scan+rvv10 (spin) | 500 | Mn2Fe2V2Cl16 | 22.738 | 20 | −39966.39353 | 4.2175 4.7274 | −0.074 | 0.0010 |
| Our DFT code | r2scan+rvv10 (spin) | 500 | Mn2Fe2V2Cl16 | 22.743 | 20 | −39966.39353 | 4.2146 4.7248 | −0.077 | 0.0010 |
| Our DFT code | r2scan+rvv10 (spin) | 500 | Mn2Fe2V2Cl16 | 22.960 | 20 | −39966.33863 | 4.1191 4.6068 | −0.247 | 0.0008 |
| Our DFT code | r2scan+rvv10 (spin) | 500 | Mn2Fe2V2Cl16 | 23.067 | 20 | −39966.33890 | 4.0614 4.5537 | −0.322 | 0.0004 |
| Our DFT code | r2scan+rvv10 (spin) | 500 | Mn2Fe2V2Cl16 | 23.044 | 20 | −39966.33915 | 4.0723 4.5663 | −0.316 | 0.0019 |
| Our DFT code | r2scan+rvv10 (spin) | 500 | Mn2Fe2V2Cl16 | 23.416 | 20 | −39966.16997 | 3.9128 4.3748 | −0.486 | 0.0023 |
| Our DFT code | r2scan+rvv10 (spin) | 500 | Mn2Fe2V2Cl16 | 23.560 | 20 | −39966.17139 | 3.8319 4.3098 | −0.602 | 0.0014 |
| Our DFT code | r2scan+rvv10 (spin) | 500 | Mn2Fe2V2Cl16 | 24.051 | 20 | −39965.91251 | 3.6163 4.0785 | −0.754 | 0.0004 |
| Our DFT code | r2scan+rvv10 (spin) | 500 | Mn2Fe2V2Cl16 | 24.154 | 20 | −39965.91331 | 3.5609 4.0349 | −0.826 | 0.0010 |
| Our DFT code | r2scan+rvv10 (spin) | 500 | Mn2Fe2V2Cl16 | 24.729 | 20 | −39965.58640 | 3.3030 3.7839 | −0.957 | 0.0007 |
| Our DFT code | r2scan+rvv10 (spin) | 500 | Mn2Fe2V2Cl16 | 24.806 | 20 | −39965.58680 | 3.2637 3.7521 | −1.004 | 0.0019 |
| Our DFT code | r2scan+rvv10 (spin) | 500 | Mn2Fe2V2Cl16 | 25.446 | 20 | −39965.20846 | 2.9775 3.4898 | −1.127 | 0.0076 |
| Our DFT code | r2scan+rvv10 (spin) | 500 | Mn2Fe2V2Cl16 | 26.072 | 20 | −39964.78839 | 2.7159 3.2435 | −1.234 | 0.0036 |
| Our DFT code | r2scan+rvv10 (spin) | 500 | Mn2Fe2V2Cl16 | 26.120 | 20 | −39964.78854 | 2.6966 3.2272 | −1.258 | 0.0074 |
| Our DFT code | r2scan+rvv10 (spin) | 500 | Mn2Fe2V2Cl16 | 26.782 | 20 | −39964.33192 | 2.4462 2.9804 | −1.386 | 0.0053 |
| Our DFT code | r2scan+rvv10 (spin) | 500 | Mn2Fe2V2Cl16 | 27.434 | 20 | −39963.84151 | 2.2072 2.7487 | −1.510 | 0.0085 |
| Our DFT code | r2scan+rvv10 (spin) | 500 | Mn2Fe2V2Cl16 | 28.076 | 20 | −39963.32240 | 1.9805 2.5352 | −1.601 | 0.0078 |
| Our DFT code | r2scan+rvv10 (spin) | 500 | Mn2Fe2V2Cl16 | 28.000 | 20 | −39963.32285 | 2.0084 2.5583 | −1.572 | 0.0089 |
| Our DFT code | r2scan+rvv10 (spin) | 500 | Mn2Fe2V2Cl16 | 28.552 | 20 | −39962.78771 | 1.8151 2.3797 | −1.585 | 0.0045 |
| Our DFT code | r2scan+rvv10 (spin) | 500 | Mn2Fe2V2Cl16 | 29.089 | 20 | −39962.26068 | 1.7118 2.2279 | −1.481 | 0.0053 |
| Our DFT code | r2scan+rvv10 (spin) | 500 | Mn2Fe2V2Cl16 | 29.244 | 20 | −39962.26208 | 1.6590 2.1811 | −1.525 | 0.0085 |
| Our DFT code | r2scan+rvv10 (spin) | 500 | Mn2Fe2V2Cl16 | 28.899 | 20 | −39962.52136 | 1.7140 2.2790 | −1.563 | 0.0055 |
